# Thermal expansion and heat capacity: Na2Li2TiSiF12, polymorph S34

The nominal charges in Na2Li2TiSiF12 are Na +1, Li +1, Ti +4, Si +4 and F -1.

Thermal expansion and heat capacity of polymorph S34, from harmonic phonons in the learned potential
| At 300 K | Value | Error bar | The bar covers |
| --- | --- | --- | --- |
| Volume expansion, first order (10⁻⁶/K) | 77.7 | ±20.4 | supercell, mesh and strain; the two theories |
| Volume expansion, quasi-harmonic over volume (10⁻⁶/K) | 98.2 | ±20.4 | the two theories; the fit's range |
| Grüneisen parameter, αBV/Cv | 1.07 | ±0.28 | supercell, mesh and strain; the two theories |
| Cp (J/(K mol of atoms)) | 20.13 | ±0.28 | supercell, mesh and strain; the expansion's bar |
| Vibrational entropy (J/(K mol of atoms)) | 21.27 | ±0.04 | supercell, mesh and strain |
| Static bulk modulus (GPa) | 38.9 | ±0.1 | supercell, mesh and strain |
| Bulk modulus, quasi-harmonic over volume (GPa) | 32.0 | ±0.2 | the fit's range |
| Cp (J/(g K)) | 0.996 | ±0.014 | supercell, mesh and strain; the expansion's bar |
| Debye temperature of the hot limit, from the mean square frequency (K) | 727 | not calculated | nothing |

Linear expansion of S34 at 300 K, to first order (10⁻⁶/K)
| Run | Along a | Along b | Along c | Least principal value | Middle | Greatest |
| --- | --- | --- | --- | --- | --- | --- |
| Main | 27.1 | 27.1 | 23.6 | 23.6 | 27.1 | 27.1 |
| Repeated with other settings | 27.0 | 27.0 | 23.5 | 23.5 | 27.0 | 27.0 |

Against temperature
| T (K) | Volume expansion, first order (10⁻⁶/K) | Volume expansion, quasi-harmonic over volume (10⁻⁶/K) | Cp, first order (J/(g K)) | Bulk modulus, quasi-harmonic over volume (GPa) |
| --- | --- | --- | --- | --- |
| 100 | 41.3 | 48.7 | 0.431 | 36.1 |
| 200 | 67.6 | 81.0 | 0.798 | 34.2 |
| 300 | 77.7 | 98.2 | 0.996 | 32.0 |
| 400 | 82.4 | 111.2 | 1.106 | 29.8 |
| 600 | 86.2 | 137.5 | 1.218 | 25.1 |

Sources of the error bar on the first-order volume expansion of S34, added in quadrature
| Source | Arithmetic | Change (10⁻⁶/K) |
| --- | --- | --- |
| supercell, mesh and strain | 77.56 − 77.74 | −0.18 |
| the two theories | 98.15 − 77.74 | 20.41 |

Limits and warnings
No bar covers anharmonicity beyond the quasi-harmonic level or the functional's error.
With the force constants interpolated between the supercell's own wave vectors, S34 has imaginary modes down to 0.40i THz, which are left out of any sum that meets them. At q = (−1/25, 3/25, 6/25) in the conventional cell's reciprocal axes, interpolation gives 0.40i THz, and a supercell that holds that wave vector gives 0.67 THz. So that mode is an artefact of the interpolation. False softness tends to overstate the atoms' thermal motion, and makes other values that hang on the lowest modes less sure.
In S34 41% of the rms force at 600 K isn't harmonic, so its values at that temperature and above are rough.
For Na in S34 50% of the rms force isn't harmonic at 300 K, so that element's motion is rough from there.
No separate long-range electric term is added to the phonons, so the splitting of longitudinal from transverse optical modes is missing at Γ and rough near it.
Values above room temperature assume that the phase survives.

Wall time and hardware
The relaxation and the phonons at rest, under strain and at each volume, with their tests, in the learned potential, for S34 (36 atoms in the cell): 18 s on one H100 and 20 CPU cores, both shared with up to five other calculations.
